# Thermal expansion and heat capacity: RbMgAuBr4, polymorph S2

The nominal charges in RbMgAuBr4 are Rb +1, Mg +2, Au +1 and Br -1.

Thermal expansion and heat capacity of polymorph S2, from harmonic phonons in the learned potential
| At 300 K | Value | Error bar | The bar covers |
| --- | --- | --- | --- |
| Volume expansion, first order (10⁻⁶/K) | 101.8 | ±17.3 | supercell, mesh and strain; the two theories |
| Volume expansion, quasi-harmonic over volume (10⁻⁶/K) | 119.1 | ±21.8 | the two theories; the fit's range |
| Grüneisen parameter, αBV/Cv | 1.48 | ±0.25 | supercell, mesh and strain; the two theories |
| Cp (J/(K mol of atoms)) | 25.23 | ±0.38 | supercell, mesh and strain; the expansion's bar |
| Vibrational entropy (J/(K mol of atoms)) | 46.73 | ±0.04 | supercell, mesh and strain |
| Static bulk modulus (GPa) | 19.8 | ±0.1 | supercell, mesh and strain |
| Bulk modulus, quasi-harmonic over volume (GPa) | 16.0 | ±1.2 | the fit's range |
| Cp (J/(g K)) | 0.282 | ±0.004 | supercell, mesh and strain; the expansion's bar |
| Debye temperature of the hot limit, from the mean square frequency (K) | 251 | not calculated | nothing |

Linear expansion of S2 at 300 K, to first order (10⁻⁶/K)
| Run | Along a | Along b | Along c | Least principal value | Middle | Greatest |
| --- | --- | --- | --- | --- | --- | --- |
| Main | 29.0 | 33.7 | 37.9 | 23.1 | 33.8 | 44.9 |
| Repeated with other settings | 27.3 | 31.5 | 40.4 | 22.7 | 31.9 | 47.2 |

Against temperature
| T (K) | Volume expansion, first order (10⁻⁶/K) | Volume expansion, quasi-harmonic over volume (10⁻⁶/K) | Cp, first order (J/(g K)) | Bulk modulus, quasi-harmonic over volume (GPa) |
| --- | --- | --- | --- | --- |
| 100 | 89.2 | 91.6 | 0.222 | 18.5 |
| 200 | 99.4 | 108.6 | 0.267 | 17.2 |
| 300 | 101.8 | 119.1 | 0.282 | 16.0 |
| 400 | 102.7 | none | 0.290 | none |

Sources of the error bar on the first-order volume expansion of S2, added in quadrature
| Source | Arithmetic | Change (10⁻⁶/K) |
| --- | --- | --- |
| supercell, mesh and strain | 101.77 − 101.78 | −0.01 |
| the two theories | 119.09 − 101.78 | 17.31 |

Limits and warnings
No bar covers anharmonicity beyond the quasi-harmonic level or the functional's error.
In S2 49% of the rms force at 600 K isn't harmonic, so its values at that temperature and above are rough.
For Rb in S2 53% of the rms force isn't harmonic at 300 K, so that element's motion is rough from there.
No separate long-range electric term is added to the phonons, so the splitting of longitudinal from transverse optical modes is missing at Γ and rough near it.
Values above room temperature assume that the phase survives.

Wall time and hardware
The relaxation and the phonons at rest, under strain and at each volume, with their tests, in the learned potential, for S2 (56 atoms in the cell): 56 s on one H100 and 20 CPU cores, both shared with up to five other calculations.


The route over volume fits a parabola to the phonons' free energy and entropy. On the same volumes, other polynomials give:
| T (K) | Fit | Volume expansion (10⁻⁶/K) | Bulk modulus (GPa) |
| --- | --- | --- | --- |
| 300 | Parabola, as above | 119.1 | 16.0 |
| 300 | Cubic | 77.6 | 22.2 |
| 300 | Quartic | 58.4 | 28.6 |
So these quasi-harmonic values hang on the fit's order, which no bar covers. The higher orders also follow the noise more, so they
  don't replace the parabola's.